# A search for the first reaction for S36: Ca9Ge4Kr5O27

Its self-consistent runs, the preliminary ones and those for corrections included. Energies and band edges depend on the program, functional, cutoff and k-points. VASP's pressures are less well converged than its energies
| Program | Functional | Cutoff (eV) | Cell | Å³/atom | k-points | Energy (eV) | Pressure (GPa) | Largest force (eV/Å) |
| --- | --- | --- | --- | --- | --- | --- | --- | --- |
| VASP | r2scan+rvv10 (spin) | 500 | Kr1 | 54.180 | 10 | −12.25009 |  | 0.0000 |
| VASP | r2scan+rvv10 | 600 | Kr1 | 43.948 | 8 | −12.26889 | 0.001 | 0.0000 |
| VASP | r2scan+rvv10 | 600 | Kr1 | 44.009 | 8 | −12.26890 | 0.000 | 0.0000 |
| VASP | r2scan+rvv10 | 600 | Kr1 | 44.009 | 22 | −12.26941 | −0.014 | 0.0000 |
| VASP | r2scan+rvv10 (spin) | 500 | O8 | 12.975 | 12 | −45.84282 |  | 0.6843 |
| VASP | r2scan+rvv10 (spin) | 600 | O8 | 16.455 | 12 | −46.56322 | 0.073 | 0.0369 |
| VASP | r2scan+rvv10 (spin) | 600 | O8 | 16.382 | 9 | −46.56355 | 0.006 | 0.0039 |
| VASP | r2scan+rvv10 | 500 | O8 | 16.382 | 9 | −40.87446 |  | 0.2175 |
| VASP | r2scan+rvv10 (spin) | 500 | O8 | 16.382 | 9 | −46.54379 |  | 0.1064 |
| VASP | r2scan+rvv10 (spin) | 500 | O8 | 16.382 | 9 | −46.54180 |  | 0.0977 |
| VASP | r2scan+rvv10 (spin) | 500 | O16 | 16.382 | 9 | −93.07050 |  | 0.0945 |
| VASP | r2scan+rvv10 (spin) | 500 | O16 | 16.382 | 10 | −93.08611 |  | 0.0901 |
| VASP | r2scan+rvv10 (spin) | 600 | O8 | 16.382 | 26 | −46.56329 | −0.103 | 0.0045 |
| VASP | r2scan+rvv10 (spin) | 500 | O8 | 12.975 | 24 | −45.84319 |  | 0.6848 |
| VASP | r2scan+rvv10 (spin) | 500 | O8 | 12.975 | 24 | −46.15198 |  | 0.6853 |
| VASP | r2scan+rvv10 (spin) | 500 | O16 | 12.975 | 22 | −92.15458 |  | 0.7489 |
| VASP | r2scan+rvv10 (spin) | 500 | Ca2O4 | 12.325 | 21 | −59.79426 |  | 0.1237 |
| VASP | r2scan+rvv10 | 600 | Ca2O4 | 12.144 | 18 | −59.81788 | 0.023 | 0.0125 |
| VASP | r2scan+rvv10 | 600 | Ca2O4 | 12.144 | 95 | −59.81779 | 0.030 | 0.0126 |
| VASP | r2scan+rvv10 (spin) | 500 | Ca8Ge4O16 | 14.464 | 6 | −319.04652 |  | 0.2041 |
| VASP | r2scan+rvv10 | 600 | Ca8Ge4O16 | 14.283 | 5 | −319.14020 | 0.009 | 0.0185 |
| VASP | r2scan+rvv10 | 600 | Ca8Ge4O16 | 14.283 | 16 | −319.14242 | −0.001 | 0.0193 |
| VASP | r2scan+rvv10 (spin) | 500 | Mg4O8 | 9.434 | 8 | −85.56784 |  | 0.1088 |
| VASP | r2scan+rvv10 | 600 | Mg4O8 | 9.289 | 6 | −85.58660 | 0.085 | 0.0065 |
| VASP | r2scan+rvv10 | 600 | Mg4O8 | 9.289 | 22 | −85.58614 | 0.089 | 0.0067 |
| VASP | r2scan+rvv10 (spin) | 500 | Mg1O1 | 9.263 | 16 | −15.89598 |  | 0.0000 |
| VASP | r2scan+rvv10 | 600 | Mg1O1 | 9.173 | 16 | −15.89379 | 0.041 | 0.0000 |
| VASP | r2scan+rvv10 | 600 | Mg1O1 | 9.173 | 47 | −15.89402 | 0.042 | 0.0000 |
| VASP | r2scan+rvv10 (spin) | 500 | Mg12O12 | 9.341 | 7 | −189.66485 |  | 0.0317 |
| VASP | r2scan+rvv10 | 600 | Mg12O12 | 9.227 | 6 | −189.64492 | 0.024 | 0.0032 |
| VASP | r2scan+rvv10 | 600 | Mg12O12 | 9.227 | 14 | −189.64770 | 0.016 | 0.0028 |
| VASP | r2scan+rvv10 (spin) | 500 | Mg8O8 | 9.372 | 8 | −126.07959 |  | 0.0653 |
| VASP | r2scan+rvv10 | 600 | Mg8O8 | 9.251 | 8 | −126.07333 | 0.035 | 0.0068 |
| VASP | r2scan+rvv10 | 600 | Mg8O8 | 9.251 | 21 | −126.07379 | 0.041 | 0.0067 |
| VASP | r2scan+rvv10 (spin) | 500 | Mg6Ge1O8 | 9.854 | 4 | −126.36727 |  | 0.1221 |
| VASP | r2scan+rvv10 | 600 | Mg6Ge1O8 | 9.715 | 4 | −126.37116 | −0.023 | 0.0004 |
| VASP | r2scan+rvv10 | 600 | Mg6Ge1O8 | 9.715 | 10 | −126.37318 | −0.002 | 0.0005 |
| VASP | r2scan+rvv10 (spin) | 500 | Ca4Mg4Ge4O16 | 12.798 | 8 | −285.25323 |  | 0.2091 |
| VASP | r2scan+rvv10 | 600 | Ca4Mg4Ge4O16 | 12.640 | 6 | −285.31966 | −0.043 | 0.0095 |
| VASP | r2scan+rvv10 | 600 | Ca4Mg4Ge4O16 | 12.640 | 18 | −285.32091 | −0.016 | 0.0094 |
